# Searches of neighbouring compositions: BaEuZnBr6

DFT here is VASP in r²SCAN+rVV10. “The potential” is a learned interatomic potential.

Ba2EuBr6, as DFT relaxed it:
P-62m; a 8.425, b 8.425, c 4.623, α 90.0, β 90.0, γ 120.0
Ba 2d 0.333 0.667 0.500
Eu 1a 0.000 0.000 0.000
Br 3g 0.000 0.248 0.500
Br 3f 0.595 0.000 0.000
Ba has 9 Br at 3.23–3.45 Å; Eu has 9 Br at 3.12–3.41 Å.

The relaxation of Ba2EuBr6 on the coarser k-mesh, printed by the script:
step   energy/eV  volume/Å³  force/(eV/Å)  pressure/GPa  cycles
   1  -194.38483    280.771        0.0586         0.478      24
   2  -194.38764    286.423        0.0605         -0.22      15
   3  -194.39255     284.21        0.0021         0.009      16

VASP's OSZICAR for Ba2EuBr6, on the final 5×3×3 k-mesh:
       N       E                     dE             d eps       ncg     rms          rms(c)
DAV:   1     0.877323582568E+03    0.87732E+03   -0.32831E+04  2016   0.156E+03
DAV:   2     0.477015707129E+02   -0.82962E+03   -0.79199E+03  2296   0.475E+02
DAV:   3    -0.184978945958E+03   -0.23268E+03   -0.21427E+03  3368   0.246E+02
DAV:   4    -0.207291938513E+03   -0.22313E+02   -0.22071E+02  3304   0.109E+02
DAV:   5    -0.208257407114E+03   -0.96547E+00   -0.96047E+00  3560   0.252E+01
DAV:   6    -0.208371260500E+03   -0.11385E+00   -0.11368E+00  3744   0.482E+00    0.352E+01
DAV:   7    -0.194357316855E+03    0.14014E+02   -0.59118E+00  2704   0.139E+01    0.225E+01
DAV:   8    -0.194360201231E+03   -0.28844E-02   -0.21448E+00  3488   0.856E+00    0.195E+01
DAV:   9    -0.194372147601E+03   -0.11946E-01   -0.60475E-01  3504   0.302E+00    0.175E+01
DAV:  10    -0.194364964091E+03    0.71835E-02   -0.20247E-01  3456   0.164E+00    0.131E+01
DAV:  11    -0.194366984879E+03   -0.20208E-02   -0.29496E-01  3040   0.269E+00    0.117E+01
DAV:  12    -0.194392734050E+03   -0.25749E-01   -0.14590E-01  3600   0.201E+00    0.270E+00
DAV:  13    -0.194392504511E+03    0.22954E-03   -0.43946E-02  3440   0.123E+00    0.468E-01
DAV:  14    -0.194391470076E+03    0.10344E-02   -0.12710E-02  3760   0.469E-01    0.464E-01
DAV:  15    -0.194392048972E+03   -0.57890E-03   -0.57873E-03  3600   0.281E-01    0.270E-01
DAV:  16    -0.194392352981E+03   -0.30401E-03   -0.23604E-03  3824   0.150E-01    0.849E-02
DAV:  17    -0.194392498160E+03   -0.14518E-03   -0.11323E-03  3616   0.983E-02    0.523E-02
DAV:  18    -0.194392569106E+03   -0.70946E-04   -0.55676E-04  3688   0.575E-02    0.221E-02
DAV:  19    -0.194392597798E+03   -0.28691E-04   -0.28580E-04  3416   0.397E-02    0.261E-02
DAV:  20    -0.194392610008E+03   -0.12211E-04   -0.13834E-04  2304   0.226E-02    0.236E-02
DAV:  21    -0.194392615511E+03   -0.55028E-05   -0.71011E-05  1896   0.181E-02    0.205E-02
DAV:  22    -0.194392618047E+03   -0.25354E-05   -0.36871E-05  1848   0.138E-02    0.952E-03
DAV:  23    -0.194392619985E+03   -0.19384E-05   -0.19332E-05  1824   0.144E-02
   1 F= -.19439262E+03 E0= -.19439262E+03  d E =-.121958E-24  mag=     7.0000

EuZnBr4, as DFT relaxed it:
Pnna; a 7.417, b 9.762, c 9.727, α 90.0, β 90.0, γ 90.0
Eu 4d 0.326 0.250 0.750
Zn 4c 0.750 0.000 0.832
Br 8e 0.161 0.299 0.455
Br 8e 0.514 0.461 0.191
Eu has 8 Br at 3.11–3.22 Å; Zn has 4 Br at 2.39–2.42 Å.

The relaxation of EuZnBr4 on the coarser k-mesh, printed by the script:
step   energy/eV  volume/Å³  force/(eV/Å)  pressure/GPa  cycles
   1  -438.74401    706.568        0.0289        -0.076      41
   2  -438.72422    692.529        0.0277         0.579      24
   3   -438.7472    704.281        0.0144         0.032      22

VASP's OSZICAR for EuZnBr4, on the final 3×3×3 k-mesh:
       N       E                     dE             d eps       ncg     rms          rms(c)
DAV:   1     0.281908636797E+04    0.28191E+04   -0.95640E+04  6032   0.216E+03
DAV:   2     0.548148546168E+03   -0.22709E+04   -0.19740E+04  6112   0.547E+02
DAV:   3    -0.271496571088E+03   -0.81965E+03   -0.73442E+03  7656   0.303E+02
DAV:   4    -0.450540754255E+03   -0.17904E+03   -0.17250E+03  8728   0.182E+02
DAV:   5    -0.468067853069E+03   -0.17527E+02   -0.17265E+02  9688   0.765E+01
DAV:   6    -0.468948387628E+03   -0.88053E+00   -0.87349E+00 10080   0.173E+01    0.713E+01
DAV:   7    -0.437144214266E+03    0.31804E+02   -0.18750E+01  8296   0.623E+01    0.451E+01
DAV:   8    -0.438464502789E+03   -0.13203E+01   -0.81501E+00  8912   0.144E+01    0.339E+01
DAV:   9    -0.438446327037E+03    0.18176E-01   -0.24955E+00  9736   0.596E+00    0.330E+01
DAV:  10    -0.438571014034E+03   -0.12469E+00   -0.92394E-01 10224   0.457E+00    0.208E+01
DAV:  11    -0.438667199979E+03   -0.96186E-01   -0.10187E+00  9108   0.533E+00    0.251E+01
DAV:  12    -0.438786240405E+03   -0.11904E+00   -0.51336E-01  9176   0.495E+00    0.221E+00
DAV:  13    -0.438737313033E+03    0.48927E-01   -0.43905E-01  8796   0.317E+00    0.354E+00
DAV:  14    -0.438751462752E+03   -0.14150E-01   -0.13875E-01 10256   0.138E+00    0.102E+00
DAV:  15    -0.438757817120E+03   -0.63544E-02   -0.71708E-02 10188   0.842E-01    0.407E-01
DAV:  16    -0.438761914904E+03   -0.40978E-02   -0.43230E-02 10392   0.475E-01    0.314E-01
DAV:  17    -0.438764479719E+03   -0.25648E-02   -0.27877E-02 10068   0.445E-01    0.280E-01
DAV:  18    -0.438766160825E+03   -0.16811E-02   -0.18391E-02 10456   0.299E-01    0.161E-01
DAV:  19    -0.438767372796E+03   -0.12120E-02   -0.12519E-02 10180   0.266E-01    0.240E-01
DAV:  20    -0.438768189562E+03   -0.81677E-03   -0.84419E-03  9832   0.180E-01    0.556E-02
DAV:  21    -0.438768766385E+03   -0.57682E-03   -0.57686E-03  8440   0.155E-01    0.435E-02
DAV:  22    -0.438769169275E+03   -0.40289E-03   -0.39725E-03  7120   0.984E-02    0.379E-02
DAV:  23    -0.438769445034E+03   -0.27576E-03   -0.27555E-03  6556   0.960E-02    0.367E-02
DAV:  24    -0.438769655183E+03   -0.21015E-03   -0.19449E-03  5592   0.671E-02    0.171E-02
DAV:  25    -0.438769789843E+03   -0.13466E-03   -0.13662E-03  4708   0.641E-02    0.140E-02
DAV:  26    -0.438769883630E+03   -0.93786E-04   -0.94975E-04  4328   0.465E-02    0.186E-02
DAV:  27    -0.438769952808E+03   -0.69178E-04   -0.68115E-04  4300   0.453E-02    0.261E-02
DAV:  28    -0.438769993557E+03   -0.40749E-04   -0.46142E-04  4120   0.388E-02    0.205E-02
DAV:  29    -0.438770024029E+03   -0.30472E-04   -0.32457E-04  3836   0.335E-02    0.193E-02
DAV:  30    -0.438770045590E+03   -0.21560E-04   -0.22676E-04  3928   0.284E-02    0.175E-02
DAV:  31    -0.438770059760E+03   -0.14170E-04   -0.15866E-04  3808   0.290E-02    0.203E-02
DAV:  32    -0.438770070968E+03   -0.11208E-04   -0.11228E-04  3800   0.214E-02    0.131E-02
DAV:  33    -0.438770078672E+03   -0.77043E-05   -0.80697E-05  3668   0.238E-02    0.751E-03
DAV:  34    -0.438770083776E+03   -0.51039E-05   -0.56984E-05  3696   0.181E-02
   1 F= -.43877008E+03 E0= -.43877008E+03  d E =-.311676E-30  mag=    28.0000

BaEu2Br6, as DFT relaxed it:
Pmc21; a 4.597, b 14.189, c 8.326, α 90.0, β 90.0, γ 90.0
Ba 2b 0.500 0.087 0.001
Eu 2a 0.000 0.258 0.502
Eu 2b 0.500 0.420 0.007
Br 2a 0.000 0.261 0.093
Br 2a 0.000 0.540 0.187
Br 2b 0.500 0.381 0.369
Br 2b 0.500 0.129 0.380
Br 2b 0.500 0.262 0.754
Br 2a 0.000 0.050 0.706
Ba has 9 Br at 3.21–3.46 Å; Eu has 9 Br at 3.04–3.56 Å.

The relaxation of BaEu2Br6 on the coarser k-mesh, printed by the script:
step   energy/eV  volume/Å³  force/(eV/Å)  pressure/GPa  cycles
   1  -410.40924    540.312        0.0689         0.177      31
   2  -410.39863    551.183        0.0728        -0.466      20
   3  -410.41667     543.06        0.0039        -0.051      40

VASP's OSZICAR for BaEu2Br6, on the final 5×3×2 k-mesh:
       N       E                     dE             d eps       ncg     rms          rms(c)
DAV:   1     0.201472800881E+04    0.20147E+04   -0.73290E+04  6336   0.157E+03
DAV:   2     0.155458475855E+03   -0.18593E+04   -0.17137E+04  6552   0.425E+02
DAV:   3    -0.357421992130E+03   -0.51288E+03   -0.46692E+03  7976   0.223E+02
DAV:   4    -0.427149597975E+03   -0.69728E+02   -0.68455E+02 10256   0.113E+02
DAV:   5    -0.431281145157E+03   -0.41315E+01   -0.40766E+01 10520   0.325E+01
DAV:   6    -0.431646135704E+03   -0.36499E+00   -0.36291E+00 11280   0.751E+00    0.713E+01
DAV:   7    -0.408862291598E+03    0.22784E+02   -0.15442E+01  8664   0.173E+01    0.440E+01
DAV:   8    -0.410246859968E+03   -0.13846E+01   -0.49565E+00 10736   0.102E+01    0.340E+01
DAV:   9    -0.410256266059E+03   -0.94061E-02   -0.24847E+00 10912   0.333E+00    0.340E+01
DAV:  10    -0.410248008792E+03    0.82573E-02   -0.55790E-01 11176   0.216E+00    0.266E+01
DAV:  11    -0.410380065882E+03   -0.13206E+00   -0.89743E-01  9060   0.373E+00    0.388E+01
DAV:  12    -0.410394945427E+03   -0.14880E-01   -0.32573E-01 10112   0.243E+00    0.107E+01
DAV:  13    -0.410420184597E+03   -0.25239E-01   -0.97648E-02 10264   0.115E+00    0.612E+00
DAV:  14    -0.410414253964E+03    0.59306E-02   -0.84489E-02 11528   0.130E+00    0.150E+00
DAV:  15    -0.410416297657E+03   -0.20437E-02   -0.21223E-02 11472   0.477E-01    0.525E-01
DAV:  16    -0.410417286068E+03   -0.98841E-03   -0.10906E-02 12320   0.347E-01    0.499E-01
DAV:  17    -0.410417889110E+03   -0.60304E-03   -0.53717E-03 11072   0.214E-01    0.211E-01
DAV:  18    -0.410418181283E+03   -0.29217E-03   -0.31668E-03 12172   0.154E-01    0.139E-01
DAV:  19    -0.410418376111E+03   -0.19483E-03   -0.19455E-03 11880   0.109E-01    0.121E-01
DAV:  20    -0.410418487865E+03   -0.11175E-03   -0.11939E-03 11144   0.872E-02    0.669E-02
DAV:  21    -0.410418557138E+03   -0.69273E-04   -0.80255E-04 10248   0.643E-02    0.447E-02
DAV:  22    -0.410418606751E+03   -0.49613E-04   -0.52865E-04  7568   0.499E-02    0.160E-02
DAV:  23    -0.410418639409E+03   -0.32658E-04   -0.34504E-04  6576   0.407E-02    0.183E-02
DAV:  24    -0.410418659075E+03   -0.19667E-04   -0.21957E-04  6288   0.327E-02    0.111E-02
DAV:  25    -0.410418670599E+03   -0.11524E-04   -0.13726E-04  6560   0.277E-02    0.969E-03
DAV:  26    -0.410418679050E+03   -0.84505E-05   -0.88484E-05  5616   0.227E-02    0.541E-03
DAV:  27    -0.410418684644E+03   -0.55941E-05   -0.60111E-05  5080   0.205E-02    0.360E-03
DAV:  28    -0.410418688777E+03   -0.41331E-05   -0.41821E-05  4928   0.164E-02
   1 F= -.41041869E+03 E0= -.41041869E+03  d E =-.323227E-21  mag=    28.0000

ZnBr2, as DFT relaxed it:
P42/nmc (origin choice 1); a 3.843, b 3.843, c 11.454, α 90.0, β 90.0, γ 90.0
Zn 2a 0.000 0.000 0.000
Br 4d 0.500 0.000 0.128
Zn has 4 Br at 2.42 Å.

The relaxation of ZnBr2 on the coarser k-mesh, printed by the script:
step  energy/eV  volume/Å³  force/(eV/Å)  pressure/GPa  cycles
   1  -75.29761    180.406        0.0385        -0.685       8
   2  -75.31369    176.814        0.0467        -0.466      11
   3  -75.33043    170.227        0.0238        -0.087      12
   4  -75.33119    168.441        0.0034         0.071      10
   5  -75.33118    169.151         0.002         0.007      11

VASP's OSZICAR for ZnBr2, on the final 6×6×2 k-mesh:
       N       E                     dE             d eps       ncg     rms          rms(c)
DAV:   1    -0.753679003494E+02   -0.75368E+02   -0.10346E+00  2488   0.165E+01    0.113E+00
DAV:   2    -0.753347975362E+02    0.33103E-01   -0.20401E-01  2360   0.153E+01    0.283E-01
DAV:   3    -0.753350640727E+02   -0.26654E-03   -0.10856E-02  2800   0.298E+00    0.166E-01
DAV:   4    -0.753350733481E+02   -0.92755E-05   -0.34331E-03  2632   0.544E-01    0.633E-02
DAV:   5    -0.753350873671E+02   -0.14019E-04   -0.32594E-04  2664   0.352E-01    0.252E-02
DAV:   6    -0.753350030626E+02    0.84304E-04   -0.77457E-05  2640   0.199E-01    0.508E-03
DAV:   7    -0.753350133642E+02   -0.10302E-04   -0.70627E-06  2184   0.319E-02    0.291E-03
DAV:   8    -0.753350156452E+02   -0.22809E-05   -0.19022E-06  1472   0.213E-02    0.937E-04
DAV:   9    -0.753350175414E+02   -0.18963E-05   -0.60174E-07  1232   0.124E-02    0.407E-04
DAV:  10    -0.753350175233E+02    0.18169E-07   -0.22270E-07  1160   0.133E-02
   1 F= -.75335018E+02 E0= -.75335018E+02  d E =-.332720E-13

The lowest of them:
Pm; a 8.300, b 4.615, c 14.366, α 90.0, β 90.0, γ 90.0
Ba 1b 0.000 0.500 0.331
Ba 1b 0.000 0.500 0.667
Ba 1b 0.500 0.500 0.836
Eu 1b 0.499 0.500 0.166
Eu 1a 0.999 0.000 0.004
Eu 1a 0.501 0.000 0.496
Br 1a 0.409 0.000 0.007
Br 1b 0.747 0.500 0.007
Br 1a 0.793 0.000 0.201
Br 1b 0.134 0.500 0.125
Br 1b 0.621 0.500 0.369
Br 1a 0.306 0.000 0.292
Br 1a 0.904 0.000 0.498
Br 1b 0.251 0.500 0.498
Br 1a 0.296 0.000 0.703
Br 1b 0.623 0.500 0.623
Br 1b 0.122 0.500 0.878
Br 1a 0.795 0.000 0.799
Ba has 9 Br at 3.16–3.48 Å; Eu has 9 Br at 3.08–3.43 Å.

The lowest states of the two searches for BaEu2Br6, in the potential:
group  atoms  Å³/atom  meV/atom
Pmc21     18    30.02       0.0
Pmc21     18    30.02       0.0
Pm        27    29.99       0.6
Pm        27    29.96       1.6
Pm        27    29.95       1.6
P-6        9    29.93       1.7
P-6        9    29.93       1.7
Pmm2      18    29.94       2.2
Pmm2      18    29.94       2.2
P-6       27    29.96       2.7
P1        27    29.98       2.8
P-62m     18    29.95       3.1

The lowest of them:
Pmc21; a 4.611, b 14.155, c 8.277, α 90.0, β 90.0, γ 90.0
Ba 2b 0.500 0.087 0.999
Eu 2a 0.000 0.257 0.498
Eu 2b 0.500 0.420 0.995
Br 2a 0.000 0.258 0.907
Br 2a 0.000 0.541 0.811
Br 2b 0.500 0.381 0.631
Br 2b 0.500 0.129 0.620
Br 2b 0.500 0.261 0.246
Br 2a 0.000 0.050 0.294
Ba has 9 Br at 3.19–3.45 Å; Eu has 9 Br at 3.04–3.53 Å.

The lowest states of the two searches for Ba2EuBr6, in the potential:
group  atoms  Å³/atom  meV/atom
P-62m      9    31.20       0.0
P-62m      9    31.20       0.0
P-6       27    31.32       5.1
Pm        27    31.36       5.7
Pm        27    31.36       5.7
P1        27    31.34       5.8
P1        27    31.34       5.8
P1        27    31.33       5.8
P1        27    31.33       5.8
P1        27    31.33       6.0
P1        27    31.33       6.0
P1        27    31.34       6.0

The lowest of them:
P-62m; a 8.368, b 8.368, c 4.630, α 90.0, β 90.0, γ 120.0
Ba 2d 0.667 0.333 0.500
Eu 1a 0.000 0.000 0.000
Br 3g 0.751 0.000 0.500
Br 3f 0.594 0.594 0.000
Ba has 9 Br at 3.20–3.44 Å; Eu has 9 Br at 3.11–3.39 Å.

The lowest states of the two searches for BaEu4Br10, in the potential:
group  atoms  Å³/atom  meV/atom
P21       30    31.68       0.0
C222      30    31.65       0.2
P1        30    31.84       0.6
C2        30    31.54       2.3
P1        30    31.53       2.9
C2        30    31.55       3.7
R-3m      15    33.38      11.5
C2/m      30    33.38      12.0
C2/m      30    33.38      12.2
C2/m      30    33.38      12.2
C2/m      30    33.38      12.3
P2/m      30    33.38      12.4

The lowest of them:
P21; a 7.096, b 11.580, c 11.565, α 90.0, β 90.3, γ 90.0
Ba 2a 0.998 0.843 0.405
Eu 2a 0.617 0.000 0.754
Eu 2a 0.003 0.158 0.094
Eu 2a 0.499 0.847 0.093
Eu 2a 0.502 0.155 0.401
Br 2a 0.394 0.212 0.663
Br 2a 0.371 0.794 0.839
Br 2a 0.859 0.207 0.845
Br 2a 0.858 0.788 0.667
Br 2a 0.748 0.006 0.243
Br 2a 0.253 0.002 0.245
Br 2a 0.612 0.414 0.459
Br 2a 0.625 0.591 0.041
Br 2a 0.856 0.085 0.541
Br 2a 0.861 0.908 0.960
Ba has 8 Br at 3.19–3.45 Å; Eu has 8 Br at 3.06–3.43 Å.

The lowest states of the two searches for EuZnBr4, in the potential:
group    atoms  Å³/atom  meV/atom
Pnna        24    29.44       0.0
Pnna        24    29.44       0.0
P2/c        24    29.57       3.6
P2/c        24    29.57       3.6
C2/m        12    29.50       4.3
C2/m        12    29.51       4.3
I41/a       12    29.00      10.8
I41/a       12    29.00      10.8
Pbcn        24    29.35      16.8
Pbcn        24    29.36      16.8
P21/c       24    29.61      17.0
P212121     24    29.99      17.3

The lowest of them:
Pnna; a 7.399, b 9.803, c 9.741, α 90.0, β 90.0, γ 90.0
Eu 4d 0.823 0.750 0.250
Zn 4c 0.250 0.500 0.333
Br 8e 0.659 0.800 0.955
Br 8e 0.014 0.963 0.691
Eu has 8 Br at 3.12–3.23 Å; Zn has 4 Br at 2.39–2.42 Å.

The lowest states of the two searches for BaZnBr4, in the potential:
group    atoms  Å³/atom  meV/atom
Pnna        24    32.14       0.0
Pnna        24    32.14       0.0
Cmce        24    32.24       2.2
P2/c        24    32.24       2.4
P2/c        24    32.24       2.4
C2/m        12    32.18       3.6
C2/m        12    32.19       3.6
P1          24    32.25       8.9
Pbcn        24    32.24      10.4
Pbcn        24    32.25      10.4
P2          48    32.44      11.8
P212121     24    32.93      13.0

The lowest of them:
P21/c; a 7.571, b 10.156, c 12.568, α 90.0, β 127.0, γ 90.0
Ba 4e 0.073 0.250 0.250
Zn 4e 0.576 0.000 0.826
Br 4e 0.819 0.040 0.315
Br 4e 0.613 0.310 0.451
Br 4e 0.211 0.191 0.049
Br 4e 0.310 0.960 0.314
Ba has 8 Br at 3.28–3.32 Å; Zn has 4 Br at 2.40–2.42 Å.

The lowest states of the two searches for Ba2ZnBr6, in the potential:
group  atoms  Å³/atom  meV/atom
P-1       18    33.89       0.0
P-1       18    33.90       0.0
P21       18    34.01       8.7
P21       18    34.00       8.7
Ccce      18    33.55      10.9
Ccce      18    33.55      10.9
P21/c     18    31.03      16.0
P21/c     18    31.03      16.0
Cm        18    34.46      16.9
Cc        18    34.02      17.1
Cc        18    34.02      17.1
C2/c      18    32.89      18.3

The lowest of them:
P-1; a 7.610, b 7.616, c 10.867, α 79.7, β 80.0, γ 89.3
Ba 2i 0.957 0.703 0.681
Ba 2i 0.457 0.204 0.680
Zn 2i 0.195 0.772 0.063
Br 2i 0.750 0.494 0.497
Br 2i 0.750 0.992 0.501
Br 2i 0.104 0.346 0.862
Br 2i 0.253 0.830 0.835
Br 2i 0.276 0.032 0.139
Br 2i 0.616 0.460 0.850
Ba has 8 Br at 3.23–3.36 Å; Zn has 4 Br at 2.40–2.42 Å.

The lowest states of the two searches for Eu2ZnBr6, in the potential:
group  atoms  Å³/atom  meV/atom
P-1       18    30.59       0.0
P-1       18    30.58       0.0
P21/c     18    28.27       6.2
P21/c     18    28.27       6.2
P-1       18    32.41       6.4
C2        18    30.70       9.7
P1        18    30.70       9.7
P21       18    31.91       9.7
P21       18    30.74      10.1
P1        18    31.31      11.3
Ccce      18    30.17      11.9
P-1       18    30.49      12.0

The lowest of them:
P-1; a 7.310, b 7.329, c 10.601, α 79.3, β 80.6, γ 89.0
Eu 2i 0.960 0.205 0.175
Eu 2i 0.542 0.297 0.821
Zn 2i 0.308 0.228 0.436
Br 2i 0.220 0.964 0.353
Br 2i 0.743 0.843 0.331
Br 2i 0.886 0.530 0.659
Br 2i 0.615 0.353 0.356
Br 2i 0.249 0.983 0.002
Br 2i 0.749 0.515 0.005
Eu has 8 Br at 3.06–3.29 Å; Zn has 4 Br at 2.40–2.43 Å.

The lowest states of the two searches for BaZn2Br6, in the potential:
group   atoms  Å³/atom  meV/atom
C2/m       18    32.05       0.0
I4/mcm     18    31.69       1.8
I4/mcm     18    31.69       1.8
P1         18    31.08       5.9
C2         18    31.09       6.0
P1         18    31.47       6.5
P1         18    31.48       6.5
C2         18    31.04       7.8
P-1        18    31.35       8.8
P1         27    31.38      13.7
P1         18    31.88      14.9
P-1        18    32.22      16.6

The lowest of them:
P-1; a 7.612, b 7.616, c 9.983, α 93.2, β 93.2, γ 90.0
Ba 2i 0.251 0.249 0.000
Zn 2i 0.614 0.113 0.409
Zn 2i 0.176 0.677 0.264
Br 2i 0.958 0.458 0.179
Br 2i 0.327 0.173 0.500
Br 2i 0.827 0.326 0.496
Br 2i 0.550 0.427 0.818
Br 2i 0.594 0.094 0.168
Br 2i 0.073 0.950 0.182
Ba has 8 Br at 3.28–3.32 Å; Zn has 4 Br at 2.39–2.44 Å.

The lowest states of the two searches for EuZn2Br6, in the potential:
group  atoms  Å³/atom  meV/atom
P-1       18    29.21       0.0
C2        18    29.35       5.0
C2        18    29.25      11.4
C2        18    29.24      11.4
P1        18    29.50      11.9
P1        18    29.50      11.9
P21       18    30.20      16.3
C2        18    29.67      16.9
P-1       18    29.45      19.3
P-1       18    31.91      19.8
P-1       18    32.88      20.5
P-1       18    29.99      20.8

The lowest of them:
P-1; a 7.287, b 7.477, c 10.274, α 109.8, β 93.0, γ 90.5
Eu 2i 0.251 0.246 0.498
Zn 2i 0.686 0.282 0.770
Zn 2i 0.086 0.800 0.908
Br 2i 0.087 0.653 0.660
Br 2i 0.460 0.024 0.684
Br 2i 0.966 0.137 0.679
Br 2i 0.575 0.509 0.669
Br 2i 0.226 0.112 0.027
Br 2i 0.259 0.574 0.983
Eu has 8 Br at 3.11–3.25 Å; Zn has 4 Br at 2.40–2.44 Å.
